# Local structure and the atoms' vibrations: Ca3Sc2P4O16, polymorph S9

The nominal charges in Ca3Sc2P4O16 are Ca +2, Sc +3, P +5 and O -2.

Local structure and the atoms' vibrations of polymorph S9: near contacts, from the learned potential's harmonic phonons
| Pair | Contacts in the primitive cell | Mean length (Å) | Static variance (Å²) | Thermal σ² at 20 K (Å²) | At 300 K | Range of lengths (Å) | Range of σ² at 300 K |
| --- | --- | --- | --- | --- | --- | --- | --- |
| P–O | 32 | 1.536 | 0.0003 | 0.0015 | 0.0016 | 1.508 to 1.574 | 0.0014 to 0.0018 |
| Ca–O | 38 | 2.414 | 0.0222 | 0.0049 | 0.0135 | 2.208 to 2.766 | 0.0049 to 0.0731 |
| Sc–O | 24 | 2.103 | 0.0042 | 0.0030 | 0.0047 | 2.001 to 2.245 | 0.0032 to 0.0077 |

The atoms' vibrations in S9, where β is the reduced partition function ratio for a nominal isotope one unit heavier than the element's mean mass
| Element | Kinetic energy at 300 K (meV) | Mean force constant (N/m) | 1000 ln β per mass unit at 300 K | At 600 K |
| --- | --- | --- | --- | --- |
| O | 60.84 | 354 | 50.19 | 14.76 |
| P | 71.42 | 1060 | 39.49 | 11.96 |
| Ca | 43.02 | 142 | 3.99 | 1.03 |
| Sc | 46.26 | 287 | 6.30 | 1.66 |

Limits and warnings
The motion is harmonic, so the peaks are symmetric. These values have no error bar of their own.
With the force constants interpolated between the supercell's own wave vectors, S9 has imaginary modes down to 0.42i THz, which are left out of any sum that meets them. At q = (1/2, 3/8, 0) in the conventional cell's reciprocal axes, interpolation gives 0.42i THz, and a supercell that holds that wave vector gives 0.34i THz. So the structure may distort when cold, and values that hang on the lowest modes are unsure.
For Ca in S9 45% of the rms force isn't harmonic at 600 K, so that element's motion is rough from there.
No separate long-range electric term is added to the phonons, so the splitting of longitudinal from transverse optical modes is missing at Γ and rough near it.
The Ca–O shell has no clear end, as the next distance after 2.766 Å is 2.898 Å.

Wall time and hardware
The phonons, the pair distributions and the neutron spectra together, in the learned potential, for S9 (50 atoms in the cell): 113 s on one H100 and 20 CPU cores, both shared with up to five other calculations.
